# Inelastic neutron scattering: SrMnAg2I8, polymorph F1

The nominal charges in SrMnAg2I8 are Sr +2, Mn +4, Ag +1 and I -1.

Inelastic neutron scattering of polymorph F1: peaks of a powder's coherent one-phonon spectrum at 20 K, from the learned potential's phonons, averaged over Q from 2 to 10 1/Å
Polymorph F1's values are those of ordering F1-1 (P2_1, 24 atoms) alone. It stands for 100% of the weight at 300 K, which is its own and that of any other orderings that weren't calculated and are assigned to it. It is periodic, so disorder among the sites isn't included.
A peak is a bin, 0.29 meV wide, that stands over three combined standard errors above the dip between it and any higher one. The search starts after the first bin that lies wholly above 0.1 THz, and at most the ten highest are listed.
| Energy (meV) | THz | S (fm² per meV and atom) | Standard error of S over ten batches of directions |
| --- | --- | --- | --- |
| 2.8 | 0.68 | 0.6111 | ±0.0177 |
| 3.7 | 0.89 | 0.4829 | ±0.0066 |
| 4.3 | 1.03 | 0.4754 | ±0.0085 |
| 6.0 | 1.46 | 0.2573 | ±0.0068 |
| 6.9 | 1.67 | 0.2001 | ±0.0034 |
| 8.1 | 1.96 | 0.1785 | ±0.0036 |
| 9.9 | 2.38 | 0.1306 | ±0.0024 |
| 11.9 | 2.88 | 0.1144 | ±0.0023 |
| 13.7 | 3.31 | 0.1074 | ±0.0022 |
| 14.6 | 3.52 | 0.1145 | ±0.0026 |

Limits and warnings
The bars cover the sampling alone. Incoherent scattering, absorption, scattering by several phonons and the modes' widths are left out, as is which Q and E an instrument can reach.
In F1 40% of the rms force at 300 K isn't harmonic, so its values at that temperature and above are rough.
No separate long-range electric term is added to the phonons, so the splitting of longitudinal from transverse optical modes is missing at Γ and rough near it.
The potential has no spins, and magnetic scattering is left out.

Wall time and hardware
The phonons, the pair distributions and the neutron spectra together, in the learned potential, for F1 (24 atoms in the cell): 9 s on one H100 and 20 CPU cores, both shared with up to five other calculations.
